# Thermal expansion and heat capacity: RbMgAuBr4, polymorph S8

The nominal charges in RbMgAuBr4 are Rb +1, Mg +2, Au +1 and Br -1.

Thermal expansion and heat capacity of polymorph S8, from harmonic phonons in the learned potential
| At 300 K | Value | Error bar | The bar covers |
| --- | --- | --- | --- |
| Volume expansion, first order (10⁻⁶/K) | 106.0 | ±0.5 | supercell, mesh and strain |
| Grüneisen parameter, αBV/Cv | 1.47 | ±0.01 | supercell, mesh and strain |
| Cp (J/(K mol of atoms)) | 25.27 | ±0.01 | supercell, mesh and strain; the expansion's bar |
| Vibrational entropy (J/(K mol of atoms)) | 46.89 | ±0.02 | supercell, mesh and strain |
| Static bulk modulus (GPa) | 19.0 | ±0.1 | supercell, mesh and strain |
| Cp (J/(g K)) | 0.282 | ±0.001 | supercell, mesh and strain; the expansion's bar |
| Debye temperature of the hot limit, from the mean square frequency (K) | 252 | not calculated | nothing |

Linear expansion of S8 at 300 K, to first order (10⁻⁶/K)
| Run | Along a | Along b | Along c | Least principal value | Middle | Greatest |
| --- | --- | --- | --- | --- | --- | --- |
| Main | 52.5 | 32.2 | 30.8 | 14.6 | 32.2 | 59.2 |
| Repeated with other settings | 53.2 | 32.5 | 29.1 | 13.7 | 32.5 | 59.2 |

Against temperature
| T (K) | Volume expansion, first order (10⁻⁶/K) | Volume expansion, quasi-harmonic over volume (10⁻⁶/K) | Cp, first order (J/(g K)) | Bulk modulus, quasi-harmonic over volume (GPa) |
| --- | --- | --- | --- | --- |
| 100 | 94.5 | none | 0.223 | none |
| 200 | 103.8 | none | 0.267 | none |
| 300 | 106.0 | none | 0.282 | none |
| 400 | 106.8 | none | 0.291 | none |

Sources of the error bar on the first-order volume expansion of S8, added in quadrature
| Source | Arithmetic | Change (10⁻⁶/K) |
| --- | --- | --- |
| supercell, mesh and strain | 105.46 − 105.99 | −0.53 |

Limits and warnings
No bar covers anharmonicity beyond the quasi-harmonic level or the functional's error.
For S8 the route over volume gave too little to compare with, so the expansion's bar lacks the two theories' difference, which may be its largest part.
In S8 44% of the rms force at 600 K isn't harmonic, so its values at that temperature and above are rough.
No separate long-range electric term is added to the phonons, so the splitting of longitudinal from transverse optical modes is missing at Γ and rough near it.
Values above room temperature assume that the phase survives.

Wall time and hardware
The relaxation and the phonons at rest, under strain and at each volume, with their tests, in the learned potential, for S8 (28 atoms in the cell): 19 s on one H100 and 20 CPU cores, both shared with up to five other calculations.
